# The study of a defect for F1-1: Sc2SnI8

Its self-consistent runs, the preliminary ones and those for corrections included. Energies and band edges depend on the cutoff and k-points, and different programs and functionals share no zero. A gap that is reported also takes in k-points off these meshes
| Program | Functional | Cutoff (eV) | Cell | Å³/atom | k-points | Energy (eV) | Band edges on its mesh (eV) | Pressure (GPa) | Largest force (eV/Å) |
| --- | --- | --- | --- | --- | --- | --- | --- | --- | --- |
| Our DFT code | r2scan+rvv10 | 500 | Sc4Sn2I16 | 39.310 | 7 | −141073.82599 | 5.0573 7.0367 | −0.144 | 0.0240 |
| Our DFT code | r2scan+rvv10 | 500 | Sc4Sn2I16 | 38.980 | 7 | −141073.82930 | 5.1714 7.1341 | −0.000 | 0.0018 |
| Our DFT code | r2scan+rvv10 | 500 | Sc4Sn2I16 | 38.980 | 31 | −141073.82875 | 5.2318 7.1225 | 0.000 | 0.0019 |
| Our DFT code | r2scan (the frozen core as stored) | 500 | Sc4Sn2I16 | 38.980 | 7 | −141114.26527 | 5.1838 7.1536 | 0.711 | 0.0200 |
| Our DFT code | r2scan (the frozen core as stored) | 500 | Sc4Sn2I16 | 38.980 | 31 | −141114.26474 | 5.2425 7.1428 | 0.712 | 0.0203 |
| Our DFT code | r2scan (the frozen core as stored) | 500 | Sc4Sn2I16 | 38.980 | 31 | −141114.26474 | 5.2425 7.1428 |  |  |
| Our DFT code | hse06 (the frozen core as stored) | 500 | Sc4Sn2I16 | 38.980 | 4 | −140906.86086 | 4.9493 7.5834 |  |  |
| Our DFT code | r2scan (the frozen core as stored) | 500 | Sc4Sn2I16 | 38.980 | 14 | −141114.26469 | 5.2011 7.1366 | 0.712 | 0.0202 |
| VASP | r2scan | 330 | Sc4Sn2I16 | 38.980 | 14 | −514.06232 |  | 0.692 | 0.0074 |
| VASP | r2scan+rvv10 | 330 | Sc4Sn2I16 | 38.980 | 14 | −508.55625 |  | 0.089 | 0.0394 |
| Our DFT code | r2scan | 500 | Sc4Sn2I16 | 38.980 | 7 | −141114.27891 | 5.1847 7.1536 | 0.713 | 0.0194 |
| Our DFT code | r2scan | 500 | Sc4Sn2I16 | 38.980 | 31 | −141114.27837 | 5.2434 7.1428 | 0.713 | 0.0197 |
| Our DFT code | r2scan | 500 | Sc4Sn2I16 | 38.980 | 7 | −141114.27891 | 5.1847 7.1536 |  |  |
| Our DFT code | r2scan | 500 | Sc4Sn2I16 | 38.980 | 13 | −141114.27851 | 5.2255 7.1435 |  |  |
| VASP | r2scan+rvv10 | 330 | Sc2 | 24.910 | 100 | −22.16863 |  | −0.571 | 0.0000 |
| VASP | r2scan+rvv10 | 330 | Sn2 | 35.394 | 35 | −48.66989 |  | −1.021 | 0.0000 |
| Our DFT code | r2scan+rvv10 (spin) | 500 | Sc2I6 | 40.857 | 8 | −49446.79246 | 3.9714 6.4033 | −0.520 | 0.0252 |
| Our DFT code | r2scan+rvv10 | 500 | Sc2I6 | 38.089 | 5 | −49446.85791 | 4.8405 7.2074 | −0.053 | 0.0121 |
| Our DFT code | r2scan+rvv10 | 500 | Sc2I6 | 37.900 | 5 | −49446.86055 | 4.8985 7.2740 | −0.007 | 0.0006 |
| Our DFT code | r2scan+rvv10 | 500 | Sc2I6 | 37.900 | 30 | −49446.86072 | 4.8985 7.2259 | −0.007 | 0.0009 |
| Our DFT code | r2scan+rvv10 (spin) | 500 | Sn3I6 | 40.501 | 11 | −63270.26260 | 5.3263 7.3470 | −0.722 | 0.0424 |
| Our DFT code | r2scan+rvv10 | 500 | Sn3I6 | 38.307 | 11 | −63270.32169 | 6.0139 8.1410 | −0.026 | 0.0227 |
| Our DFT code | r2scan+rvv10 | 500 | Sn3I6 | 38.248 | 11 | −63270.32194 | 6.0311 8.1725 | 0.009 | 0.0113 |
| Our DFT code | r2scan+rvv10 | 500 | Sn3I6 | 38.248 | 36 | −63270.31049 | 6.0285 7.9532 | 0.031 | 0.0193 |
| Our DFT code | r2scan+rvv10 (spin) | 500 | Sn5I10 | 43.650 | 5 | −105450.44987 | 4.3028 6.4946 | −0.608 | 0.0416 |
| Our DFT code | r2scan+rvv10 | 500 | Sn5I10 | 40.508 | 5 | −105450.56933 | 5.3741 7.4275 | 0.006 | 0.0208 |
| Our DFT code | r2scan+rvv10 | 500 | Sn5I10 | 40.614 | 5 | −105450.57021 | 5.3226 7.3762 | 0.008 | 0.0008 |
| Our DFT code | r2scan+rvv10 | 500 | Sn5I10 | 40.614 | 19 | −105450.57971 | 5.3304 7.3764 | 0.001 | 0.0050 |
| Our DFT code | r2scan+rvv10 (spin) | 500 | Sn8I32 | 50.811 | 4 | −289138.80386 | 1.9757 4.3049 | −0.829 | 0.3375 |
| Our DFT code | r2scan+rvv10 | 500 | Sn8I32 | 44.730 | 2 | −289139.43767 | 3.4261 5.6102 | 0.010 | 0.0130 |
| Our DFT code | r2scan+rvv10 | 500 | Sn8I32 | 44.730 | 4 | −289139.44762 | 3.4259 5.6100 | 0.008 | 0.0132 |

Its other runs
| Program | Run | Functional | Cutoff or basis | Atoms | k-mesh | Charge | Energy (eV) | Levels round the gap (eV) |
| --- | --- | --- | --- | --- | --- | --- | --- | --- |
| VASP | supercell | pbesol | 300 eV | 66 | one point |  | −257.62113 | 2.240 2.456 4.191 4.220 |
| VASP | supercell | pbesol | 300 eV | 67 | one point | -1 | −255.04317 | 2.697 2.779 4.284 4.298 |
| VASP | supercell | pbesol | 300 eV | 67 | one point | -1 | −254.74643 | 2.771 3.001 4.290 4.311 |
| VASP | supercell | pbesol | 300 eV | 67 | one point | +1 | −260.62804 | 2.432 2.615 3.212 4.310 |
| VASP | supercell | pbesol | 300 eV | 67 | one point | +1 | −260.85445 | 2.553 2.597 3.614 4.302 |
| VASP | supercell | pbesol | 300 eV | 67 | one point | +1 | −261.29149 | 2.442 2.607 3.684 4.327 |
| VASP | supercell | pbesol | 300 eV | 67 | one point | +1 | −261.45845 | 2.404 2.600 3.976 4.348 |
| VASP | supercell | pbesol | 300 eV | 67 | one point | +1 | −261.27049 | 2.434 2.636 3.882 4.335 |
| VASP | supercell | pbesol | 300 eV | 67 | one point | +1 | −260.42086 | 2.534 2.592 4.317 4.331; 2.396 2.562 2.639 2.842 |
| VASP | supercell | pbesol | 300 eV | 67 | one point |  | −257.98922 | 2.611 2.824 4.308 4.327; 2.502 2.626 3.201 4.311 |
| VASP | supercell | pbesol | 300 eV | 67 | one point |  | −257.93401 | 2.593 3.089 4.306 4.342; 2.510 2.609 3.451 4.310 |
| VASP | supercell | r2scan+rvv10 | 330 eV | 66 | one point |  | −1525.67635 | 2.334 2.556 4.497 4.521 |
| VASP | supercell | r2scan+rvv10 | 330 eV | 67 | one point | -1 | −1545.13363 | 2.770 2.872 4.605 4.625 |
| VASP | supercell | r2scan+rvv10 | 330 eV | 67 | one point | +1 | −1551.82739 | 2.489 2.694 4.213 4.677 |
| VASP | supercell | r2scan+rvv10 | 330 eV | 67 | one point |  | −1548.30181 | 2.704 2.834 4.638 4.653; 2.596 2.724 3.604 4.641 |
| VASP | supercell distorted for a carrier | pbesol | 300 eV | 67 | one point | -1 | −254.55349 | 2.812 3.691 4.263 4.286 |
| VASP | supercell distorted for a carrier | pbesol | 300 eV | 67 | one point | -1 | −254.58135 | 2.830 3.670 4.258 4.279 |
| VASP | supercell distorted for a carrier | pbesol | 300 eV | 67 | one point | -1 | −254.56770 | 2.843 3.675 4.259 4.281 |
| VASP | supercell distorted for a carrier | pbesol | 300 eV | 67 | one point | -1 | −254.67156 | 2.951 3.424 4.241 4.258 |
| VASP | supercell distorted for a carrier | pbesol | 300 eV | 67 | one point | -1 | −254.63638 | 2.974 3.453 4.232 4.249 |
| VASP | supercell distorted for a carrier | r2scan+rvv10 | 330 eV | 67 | one point | -1 | −1544.61406 | 2.970 3.905 4.569 4.589 |
| VASP | supercell distorted for a carrier | r2scan+rvv10 | 330 eV | 67 | one point | -1 | −1544.72745 | 3.055 3.689 4.556 4.576 |
| VASP | supercell | pbesol | 300 eV | 67 | one point | -1 | −255.09752 | 2.648 2.768 4.283 4.308 |
| VASP | supercell | pbesol | 300 eV | 67 | one point | -1 | −255.09457 | 2.648 2.762 4.282 4.302 |
| VASP | supercell | pbesol | 300 eV | 66 | one point |  | −257.62136 | 2.252 2.463 4.186 4.213 |
